# The removal of one atom for F1-1: SrLi2ThO4

Its self-consistent runs, the preliminary ones and those for corrections included. Energies and band edges depend on the cutoff and k-points, and different programs and functionals share no zero
| Program | Functional | Cutoff (eV) | Cell | Å³/atom | k-points | Energy (eV) | Pressure (GPa) | Largest force (eV/Å) |
| --- | --- | --- | --- | --- | --- | --- | --- | --- |
| VASP | r2scan+rvv10 | 600 | Li3Sr2Th2O8 | 13.547 | 14 | −288.98910 | 0.117 | 0.2938 |
| VASP | r2scan+rvv10 (spin) | 600 | Li3Sr2Th2O8 | 13.547 | 14 | −289.03801 | 0.244 | 0.2710 |
| VASP | r2scan+rvv10 (spin) | 600 | Li3Sr2Th2O8 | 13.547 | 14 | −289.03801 | 0.248 | 0.2710 |
| VASP | r2scan+rvv10 (spin) | 600 | Li3Sr2Th2O8 | 13.632 | 14 | −289.07230 | −0.015 | 0.0171 |
| VASP | r2scan+rvv10 | 600 | Li3Sr2Th2O8 | 13.663 | 14 | −288.93784 | 0.096 | 0.1842 |
| VASP | r2scan+rvv10 (spin) | 600 | Li3Sr2Th2O8 | 13.663 | 14 | −288.99388 | 0.068 | 0.2614 |
| VASP | r2scan+rvv10 (spin) | 600 | Li3Sr2Th2O8 | 13.663 | 14 | −288.99388 | 0.085 | 0.2614 |
| VASP | r2scan+rvv10 (spin) | 600 | Li3Sr2Th2O8 | 13.702 | 14 | −289.01420 | −0.005 | 0.0289 |
| VASP | r2scan+rvv10 (spin) | 600 | Li3Sr2Th2O8 | 13.628 | 14 | −289.07239 | 0.033 | 0.0110 |
| VASP | r2scan+rvv10 (spin) | 600 | Li3Sr2Th2O8 | 13.629 | 14 | −289.07220 | 0.019 | 0.0128 |
| VASP | r2scan+rvv10 (spin) | 600 | Li3Sr2Th2O8 | 13.630 | 14 | −289.07220 | 0.012 | 0.0127 |
| VASP | r2scan+rvv10 (spin) | 600 | Li3Sr2Th2O8 | 13.630 | 14 | −289.07234 | −0.003 | 0.0089 |
| VASP | r2scan+rvv10 (spin) | 600 | Li3Sr2Th2O8 | 13.630 | 26 | −289.07966 | 0.015 | 0.1051 |
| VASP | r2scan+rvv10 | 600 | Li4Sr2Th2O8 | 12.869 | 14 | −297.20489 | −0.003 | 0.0120 |
| VASP | r2scan+rvv10 | 600 | Li4Sr2Th2O8 | 12.869 | 26 | −297.20538 | −0.000 | 0.0120 |
